# Phonons of F2-1 in DFT: Mg3Ga2B4O12

Calculated with VASP (r²SCAN+rVV10) and phonopy.

## The displacements

| Run | Atom | Displacement (Å) | Energy above the undisplaced cell (meV) | Restoring force over displacement (eV/Å²) | Electronic steps |
| --- | --- | --- | --- | --- | --- |
| 1 | B 1 | 0.0200 0.0000 −0.0000 | 10.19 | 50.560 | 17 |
| 2 | B 1 | −0.0100 0.0173 −0.0000 | 9.22 | 45.748 | 40 |
| 3 | B 1 | 0.0075 −0.0043 0.0181 | 4.27 | 21.505 | 40 |
| 4 | B 2 | 0.0200 0.0000 −0.0000 | 9.51 | 47.908 | 21 |
| 5 | B 2 | −0.0100 0.0173 −0.0000 | 10.80 | 53.239 | 18 |
| 6 | B 2 | 0.0075 −0.0043 0.0181 | 4.75 | 23.755 | 21 |
| 7 | B 3 | 0.0200 0.0000 −0.0000 | 9.56 | 47.038 | 13 |
| 8 | B 3 | −0.0100 0.0173 −0.0000 | 8.63 | 42.663 | 21 |
| 9 | B 3 | 0.0075 −0.0043 0.0181 | 4.42 | 22.102 | 18 |
| 10 | B 4 | 0.0200 0.0000 −0.0000 | 10.00 | 50.377 | 23 |
| 11 | B 4 | −0.0100 0.0173 −0.0000 | 9.56 | 47.647 | 16 |
| 12 | B 4 | 0.0075 −0.0043 0.0181 | 4.84 | 23.788 | 17 |
| 13 | B 5 | 0.0200 0.0000 −0.0000 | 9.50 | 45.888 | 13 |
| 14 | B 5 | −0.0100 0.0173 −0.0000 | 10.04 | 50.624 | 18 |
| 15 | B 5 | 0.0075 −0.0043 0.0181 | 4.33 | 21.546 | 40 |
| 16 | B 6 | 0.0200 0.0000 −0.0000 | 9.78 | 48.396 | 14 |
| 17 | B 6 | −0.0100 0.0173 −0.0000 | 9.71 | 48.758 | 21 |
| 18 | B 6 | 0.0075 −0.0043 0.0181 | 4.25 | 21.639 | 28 |
| 19 | B 7 | 0.0200 0.0000 −0.0000 | 9.47 | 46.548 | 17 |
| 20 | B 7 | −0.0100 0.0173 −0.0000 | 9.63 | 47.975 | 17 |
| 21 | B 7 | 0.0075 −0.0043 0.0181 | 4.98 | 24.813 | 40 |
| 22 | B 8 | 0.0200 0.0000 −0.0000 | 9.46 | 47.085 | 16 |
| 23 | B 8 | −0.0100 0.0173 −0.0000 | 9.02 | 45.116 | 16 |
| 24 | B 8 | 0.0075 −0.0043 0.0181 | 4.39 | 21.799 | 20 |
| 25 | B 9 | 0.0200 0.0000 −0.0000 | 9.86 | 49.458 | 16 |
| 26 | B 9 | −0.0100 0.0173 −0.0000 | 9.98 | 49.765 | 20 |
| 27 | B 9 | 0.0075 −0.0043 0.0181 | 4.83 | 23.699 | 20 |
| 28 | B 10 | 0.0200 0.0000 −0.0000 | 10.58 | 52.620 | 17 |
| 29 | B 10 | −0.0100 0.0173 −0.0000 | 9.41 | 47.307 | 25 |
| 30 | B 10 | 0.0075 −0.0043 0.0181 | 4.69 | 23.671 | 41 |
| 31 | B 11 | 0.0200 0.0000 −0.0000 | 8.60 | 43.095 | 21 |
| 32 | B 11 | −0.0100 0.0173 −0.0000 | 9.32 | 46.132 | 24 |
| 33 | B 11 | 0.0075 −0.0043 0.0181 | 4.46 | 22.596 | 40 |
| 34 | B 12 | 0.0200 0.0000 −0.0000 | 9.09 | 45.967 | 30 |
| 35 | B 12 | −0.0100 0.0173 −0.0000 | 10.09 | 50.760 | 21 |
| 36 | B 12 | 0.0075 −0.0043 0.0181 | 4.94 | 24.283 | 17 |
| 37 | O 13 | 0.0200 0.0000 −0.0000 | 7.28 | 34.314 | 19 |
| 38 | O 13 | −0.0100 0.0173 −0.0000 | 7.05 | 35.649 | 17 |
| 39 | O 13 | 0.0075 −0.0043 0.0181 | 3.45 | 16.896 | 18 |
| 40 | O 14 | 0.0200 0.0000 −0.0000 | 6.66 | 33.568 | 20 |
| 41 | O 14 | −0.0100 0.0173 −0.0000 | 3.11 | 15.391 | 20 |
| 42 | O 14 | 0.0075 −0.0043 0.0181 | 2.75 | 13.971 | 16 |
| 43 | O 15 | 0.0200 0.0000 −0.0000 | 7.12 | 34.568 | 17 |
| 44 | O 15 | −0.0100 0.0173 −0.0000 | 3.06 | 15.272 | 40 |
| 45 | O 15 | 0.0075 −0.0043 0.0181 | 3.01 | 14.984 | 21 |
| 46 | O 16 | 0.0200 0.0000 −0.0000 | 3.19 | 15.999 | 24 |
| 47 | O 16 | −0.0100 0.0173 −0.0000 | 6.42 | 31.833 | 18 |
| 48 | O 16 | 0.0075 −0.0043 0.0181 | 1.92 | 9.554 | 22 |
| 49 | O 17 | 0.0200 0.0000 −0.0000 | 3.44 | 16.456 | 13 |
| 50 | O 17 | −0.0100 0.0173 −0.0000 | 7.44 | 36.533 | 20 |
| 51 | O 17 | 0.0075 −0.0043 0.0181 | 1.94 | 9.483 | 40 |
| 52 | O 18 | 0.0200 0.0000 −0.0000 | 5.83 | 28.526 | 17 |
| 53 | O 18 | −0.0100 0.0173 −0.0000 | 6.55 | 33.171 | 16 |
| 54 | O 18 | 0.0075 −0.0043 0.0181 | 3.22 | 16.041 | 16 |
| 55 | O 19 | 0.0200 0.0000 −0.0000 | 3.02 | 15.335 | 40 |
| 56 | O 19 | −0.0100 0.0173 −0.0000 | 6.48 | 32.539 | 40 |
| 57 | O 19 | 0.0075 −0.0043 0.0181 | 2.00 | 10.016 | 20 |
| 58 | O 20 | 0.0200 0.0000 −0.0000 | 6.49 | 32.564 | 24 |
| 59 | O 20 | −0.0100 0.0173 −0.0000 | 7.05 | 34.831 | 17 |
| 60 | O 20 | 0.0075 −0.0043 0.0181 | 3.58 | 17.613 | 16 |
| 61 | O 21 | 0.0200 0.0000 −0.0000 | 6.49 | 32.544 | 16 |
| 62 | O 21 | −0.0100 0.0173 −0.0000 | 3.31 | 16.631 | 16 |
| 63 | O 21 | 0.0075 −0.0043 0.0181 | 3.29 | 16.109 | 17 |
| 64 | O 22 | 0.0200 0.0000 −0.0000 | 3.18 | 15.584 | 16 |
| 65 | O 22 | −0.0100 0.0173 −0.0000 | 5.83 | 29.054 | 20 |
| 66 | O 22 | 0.0075 −0.0043 0.0181 | 1.95 | 9.796 | 17 |
| 67 | O 23 | 0.0200 0.0000 −0.0000 | 6.72 | 34.544 | 21 |
| 68 | O 23 | −0.0100 0.0173 −0.0000 | 6.52 | 32.374 | 40 |
| 69 | O 23 | 0.0075 −0.0043 0.0181 | 3.01 | 13.967 | 14 |
| 70 | O 24 | 0.0200 0.0000 −0.0000 | 6.98 | 34.495 | 22 |
| 71 | O 24 | −0.0100 0.0173 −0.0000 | 3.31 | 16.382 | 40 |
| 72 | O 24 | 0.0075 −0.0043 0.0181 | 2.67 | 13.167 | 16 |
| 73 | O 25 | 0.0200 0.0000 −0.0000 | 6.40 | 31.626 | 21 |
| 74 | O 25 | −0.0100 0.0173 −0.0000 | 6.47 | 33.399 | 20 |
| 75 | O 25 | 0.0075 −0.0043 0.0181 | 2.85 | 14.300 | 17 |
| 76 | O 26 | 0.0200 0.0000 −0.0000 | 7.49 | 37.563 | 16 |
| 77 | O 26 | −0.0100 0.0173 −0.0000 | 3.12 | 15.784 | 20 |
| 78 | O 26 | 0.0075 −0.0043 0.0181 | 2.66 | 12.783 | 21 |
| 79 | O 27 | 0.0200 0.0000 −0.0000 | 6.50 | 32.646 | 22 |
| 80 | O 27 | −0.0100 0.0173 −0.0000 | 3.43 | 16.353 | 21 |
| 81 | O 27 | 0.0075 −0.0043 0.0181 | 3.21 | 16.747 | 15 |
| 82 | O 28 | 0.0200 0.0000 −0.0000 | 3.32 | 16.296 | 17 |
| 83 | O 28 | −0.0100 0.0173 −0.0000 | 6.85 | 33.523 | 18 |
| 84 | O 28 | 0.0075 −0.0043 0.0181 | 1.97 | 9.397 | 16 |
| 85 | O 29 | 0.0200 0.0000 −0.0000 | 3.07 | 15.811 | 16 |
| 86 | O 29 | −0.0100 0.0173 −0.0000 | 7.10 | 34.941 | 44 |
| 87 | O 29 | 0.0075 −0.0043 0.0181 | 1.90 | 9.004 | 18 |
| 88 | O 30 | 0.0200 0.0000 −0.0000 | 6.27 | 31.158 | 27 |
| 89 | O 30 | −0.0100 0.0173 −0.0000 | 7.56 | 38.160 | 16 |
| 90 | O 30 | 0.0075 −0.0043 0.0181 | 3.77 | 18.301 | 16 |
| 91 | O 31 | 0.0200 0.0000 −0.0000 | 3.14 | 15.639 | 17 |
| 92 | O 31 | −0.0100 0.0173 −0.0000 | 7.50 | 37.978 | 17 |
| 93 | O 31 | 0.0075 −0.0043 0.0181 | 2.21 | 9.674 | 17 |
| 94 | O 32 | 0.0200 0.0000 −0.0000 | 6.66 | 33.314 | 16 |
| 95 | O 32 | −0.0100 0.0173 −0.0000 | 7.15 | 34.577 | 13 |
| 96 | O 32 | 0.0075 −0.0043 0.0181 | 3.51 | 17.520 | 17 |
| 97 | O 33 | 0.0200 0.0000 −0.0000 | 7.24 | 36.391 | 16 |
| 98 | O 33 | −0.0100 0.0173 −0.0000 | 3.20 | 16.124 | 46 |
| 99 | O 33 | 0.0075 −0.0043 0.0181 | 3.18 | 15.213 | 20 |
| 100 | O 34 | 0.0200 0.0000 −0.0000 | 3.17 | 15.610 | 16 |
| 101 | O 34 | −0.0100 0.0173 −0.0000 | 6.26 | 30.748 | 16 |
| 102 | O 34 | 0.0075 −0.0043 0.0181 | 1.90 | 9.419 | 22 |
| 103 | O 35 | 0.0200 0.0000 −0.0000 | 6.61 | 32.691 | 14 |
| 104 | O 35 | −0.0100 0.0173 −0.0000 | 6.64 | 32.479 | 17 |
| 105 | O 35 | 0.0075 −0.0043 0.0181 | 2.86 | 14.226 | 27 |
| 106 | O 36 | 0.0200 0.0000 −0.0000 | 6.89 | 34.273 | 41 |
| 107 | O 36 | −0.0100 0.0173 −0.0000 | 3.30 | 16.264 | 20 |
| 108 | O 36 | 0.0075 −0.0043 0.0181 | 2.53 | 13.237 | 40 |
| 109 | O 37 | 0.0200 0.0000 −0.0000 | 7.52 | 36.452 | 17 |
| 110 | O 37 | −0.0100 0.0173 −0.0000 | 6.93 | 35.061 | 16 |
| 111 | O 37 | 0.0075 −0.0043 0.0181 | 3.45 | 16.820 | 17 |
| 112 | O 38 | 0.0200 0.0000 −0.0000 | 6.67 | 33.517 | 16 |
| 113 | O 38 | −0.0100 0.0173 −0.0000 | 3.07 | 15.513 | 20 |
| 114 | O 38 | 0.0075 −0.0043 0.0181 | 2.75 | 13.882 | 20 |
| 115 | O 39 | 0.0200 0.0000 −0.0000 | 6.48 | 31.354 | 14 |
| 116 | O 39 | −0.0100 0.0173 −0.0000 | 3.10 | 15.621 | 18 |
| 117 | O 39 | 0.0075 −0.0043 0.0181 | 3.35 | 16.067 | 17 |
| 118 | O 40 | 0.0200 0.0000 −0.0000 | 3.17 | 16.170 | 20 |
| 119 | O 40 | −0.0100 0.0173 −0.0000 | 5.95 | 30.082 | 17 |
| 120 | O 40 | 0.0075 −0.0043 0.0181 | 2.04 | 10.019 | 17 |
| 121 | O 41 | 0.0200 0.0000 −0.0000 | 3.14 | 15.974 | 42 |
| 122 | O 41 | −0.0100 0.0173 −0.0000 | 6.31 | 30.921 | 21 |
| 123 | O 41 | 0.0075 −0.0043 0.0181 | 1.97 | 9.895 | 17 |
| 124 | O 42 | 0.0200 0.0000 −0.0000 | 5.69 | 27.905 | 18 |
| 125 | O 42 | −0.0100 0.0173 −0.0000 | 6.60 | 33.493 | 21 |
| 126 | O 42 | 0.0075 −0.0043 0.0181 | 3.29 | 16.155 | 23 |
| 127 | O 43 | 0.0200 0.0000 −0.0000 | 3.35 | 16.057 | 16 |
| 128 | O 43 | −0.0100 0.0173 −0.0000 | 6.71 | 34.083 | 42 |
| 129 | O 43 | 0.0075 −0.0043 0.0181 | 2.20 | 10.487 | 17 |
| 130 | O 44 | 0.0200 0.0000 −0.0000 | 5.95 | 29.700 | 18 |
| 131 | O 44 | −0.0100 0.0173 −0.0000 | 6.30 | 30.450 | 14 |
| 132 | O 44 | 0.0075 −0.0043 0.0181 | 3.15 | 15.387 | 40 |
| 133 | O 45 | 0.0200 0.0000 −0.0000 | 7.08 | 35.127 | 15 |
| 134 | O 45 | −0.0100 0.0173 −0.0000 | 3.09 | 15.652 | 40 |
| 135 | O 45 | 0.0075 −0.0043 0.0181 | 3.01 | 14.593 | 18 |
| 136 | O 46 | 0.0200 0.0000 −0.0000 | 3.12 | 15.424 | 18 |
| 137 | O 46 | −0.0100 0.0173 −0.0000 | 5.56 | 27.633 | 17 |
| 138 | O 46 | 0.0075 −0.0043 0.0181 | 1.99 | 10.042 | 19 |
| 139 | O 47 | 0.0200 0.0000 −0.0000 | 7.24 | 37.291 | 17 |
| 140 | O 47 | −0.0100 0.0173 −0.0000 | 6.98 | 33.844 | 18 |
| 141 | O 47 | 0.0075 −0.0043 0.0181 | 3.39 | 16.760 | 15 |
| 142 | O 48 | 0.0200 0.0000 −0.0000 | 6.29 | 30.955 | 17 |
| 143 | O 48 | −0.0100 0.0173 −0.0000 | 3.18 | 15.841 | 29 |
| 144 | O 48 | 0.0075 −0.0043 0.0181 | 2.88 | 14.395 | 19 |
| 145 | Mg 49 | 0.0200 0.0000 −0.0000 | 2.90 | 14.072 | 16 |
| 146 | Mg 49 | −0.0100 0.0173 −0.0000 | 2.74 | 13.951 | 21 |
| 147 | Mg 49 | 0.0075 −0.0043 0.0181 | 2.30 | 10.377 | 14 |
| 148 | Mg 50 | 0.0200 0.0000 −0.0000 | 2.13 | 11.016 | 40 |
| 149 | Mg 50 | −0.0100 0.0173 −0.0000 | 2.35 | 10.677 | 13 |
| 150 | Mg 50 | 0.0075 −0.0043 0.0181 | 2.49 | 12.127 | 17 |
| 151 | Mg 51 | 0.0200 0.0000 −0.0000 | 2.93 | 14.242 | 17 |
| 152 | Mg 51 | −0.0100 0.0173 −0.0000 | 2.75 | 14.026 | 23 |
| 153 | Mg 51 | 0.0075 −0.0043 0.0181 | 2.08 | 9.888 | 18 |
| 154 | Mg 52 | 0.0200 0.0000 −0.0000 | 2.73 | 13.789 | 21 |
| 155 | Mg 52 | −0.0100 0.0173 −0.0000 | 2.69 | 13.055 | 18 |
| 156 | Mg 52 | 0.0075 −0.0043 0.0181 | 2.16 | 10.763 | 24 |
| 157 | Mg 53 | 0.0200 0.0000 −0.0000 | 2.08 | 10.535 | 23 |
| 158 | Mg 53 | −0.0100 0.0173 −0.0000 | 2.12 | 10.665 | 40 |
| 159 | Mg 53 | 0.0075 −0.0043 0.0181 | 2.28 | 11.616 | 45 |
| 160 | Mg 54 | 0.0200 0.0000 −0.0000 | 2.96 | 14.814 | 40 |
| 161 | Mg 54 | −0.0100 0.0173 −0.0000 | 2.89 | 14.047 | 16 |
| 162 | Mg 54 | 0.0075 −0.0043 0.0181 | 2.02 | 10.267 | 21 |
| 163 | Mg 55 | 0.0200 0.0000 −0.0000 | 2.25 | 11.082 | 40 |
| 164 | Mg 55 | −0.0100 0.0173 −0.0000 | 2.29 | 10.884 | 18 |
| 165 | Mg 55 | 0.0075 −0.0043 0.0181 | 2.43 | 11.929 | 21 |
| 166 | Mg 56 | 0.0200 0.0000 −0.0000 | 2.70 | 13.184 | 17 |
| 167 | Mg 56 | −0.0100 0.0173 −0.0000 | 2.76 | 13.832 | 40 |
| 168 | Mg 56 | 0.0075 −0.0043 0.0181 | 2.07 | 9.996 | 18 |
| 169 | Mg 57 | 0.0200 0.0000 −0.0000 | 2.77 | 14.064 | 40 |
| 170 | Mg 57 | −0.0100 0.0173 −0.0000 | 3.06 | 14.975 | 17 |
| 171 | Mg 57 | 0.0075 −0.0043 0.0181 | 1.95 | 9.454 | 18 |
| 172 | Ga 58 | 0.0200 0.0000 −0.0000 | 3.31 | 16.168 | 18 |
| 173 | Ga 58 | −0.0100 0.0173 −0.0000 | 3.21 | 15.667 | 16 |
| 174 | Ga 58 | 0.0075 −0.0043 0.0181 | 3.37 | 16.333 | 16 |
| 175 | Ga 59 | 0.0200 0.0000 −0.0000 | 2.94 | 14.337 | 17 |
| 176 | Ga 59 | −0.0100 0.0173 −0.0000 | 3.49 | 18.258 | 40 |
| 177 | Ga 59 | 0.0075 −0.0043 0.0181 | 2.85 | 14.423 | 20 |
| 178 | Ga 60 | 0.0200 0.0000 −0.0000 | 3.57 | 17.742 | 20 |
| 179 | Ga 60 | −0.0100 0.0173 −0.0000 | 2.88 | 14.828 | 40 |
| 180 | Ga 60 | 0.0075 −0.0043 0.0181 | 3.48 | 17.300 | 40 |
| 181 | Ga 61 | 0.0200 0.0000 −0.0000 | 3.37 | 15.724 | 17 |
| 182 | Ga 61 | −0.0100 0.0173 −0.0000 | 3.22 | 15.959 | 20 |
| 183 | Ga 61 | 0.0075 −0.0043 0.0181 | 3.19 | 15.825 | 21 |
| 184 | Ga 62 | 0.0200 0.0000 −0.0000 | 3.25 | 16.094 | 17 |
| 185 | Ga 62 | −0.0100 0.0173 −0.0000 | 3.34 | 16.406 | 40 |
| 186 | Ga 62 | 0.0075 −0.0043 0.0181 | 3.40 | 16.831 | 16 |
| 187 | Ga 63 | 0.0200 0.0000 −0.0000 | 3.19 | 15.881 | 40 |
| 188 | Ga 63 | −0.0100 0.0173 −0.0000 | 3.41 | 16.594 | 40 |
| 189 | Ga 63 | 0.0075 −0.0043 0.0181 | 3.15 | 16.021 | 16 |
| 190 | B 1 | −0.0200 −0.0000 0.0000 | 10.12 | 50.611 | 27 |
| 191 | B 1 | 0.0100 −0.0173 0.0000 | 9.10 | 45.986 | 40 |
| 192 | B 1 | −0.0075 0.0043 −0.0181 | 4.34 | 21.734 | 42 |
| 193 | B 2 | −0.0200 −0.0000 0.0000 | 9.58 | 47.226 | 18 |
| 194 | B 2 | 0.0100 −0.0173 0.0000 | 10.45 | 52.784 | 20 |
| 195 | B 2 | −0.0075 0.0043 −0.0181 | 4.76 | 23.522 | 16 |
| 196 | B 3 | −0.0200 −0.0000 0.0000 | 9.74 | 48.473 | 17 |
| 197 | B 3 | 0.0100 −0.0173 0.0000 | 8.68 | 43.682 | 17 |
| 198 | B 3 | −0.0075 0.0043 −0.0181 | 4.52 | 21.720 | 18 |
| 199 | B 4 | −0.0200 −0.0000 0.0000 | 9.97 | 49.299 | 17 |
| 200 | B 4 | 0.0100 −0.0173 0.0000 | 9.22 | 46.290 | 25 |
| 201 | B 4 | −0.0075 0.0043 −0.0181 | 4.87 | 24.244 | 16 |
| 202 | B 5 | −0.0200 −0.0000 0.0000 | 9.19 | 45.985 | 17 |
| 203 | B 5 | 0.0100 −0.0173 0.0000 | 10.36 | 51.260 | 17 |
| 204 | B 5 | −0.0075 0.0043 −0.0181 | 4.35 | 21.748 | 44 |
| 205 | B 6 | −0.0200 −0.0000 0.0000 | 9.83 | 48.517 | 16 |
| 206 | B 6 | 0.0100 −0.0173 0.0000 | 9.65 | 48.104 | 17 |
| 207 | B 6 | −0.0075 0.0043 −0.0181 | 4.37 | 21.379 | 16 |
| 208 | B 7 | −0.0200 −0.0000 0.0000 | 9.56 | 47.138 | 13 |
| 209 | B 7 | 0.0100 −0.0173 0.0000 | 9.90 | 49.355 | 17 |
| 210 | B 7 | −0.0075 0.0043 −0.0181 | 4.82 | 24.395 | 40 |
| 211 | B 8 | −0.0200 −0.0000 0.0000 | 9.18 | 45.716 | 17 |
| 212 | B 8 | 0.0100 −0.0173 0.0000 | 9.10 | 44.372 | 14 |
| 213 | B 8 | −0.0075 0.0043 −0.0181 | 4.43 | 22.205 | 20 |
| 214 | B 9 | −0.0200 −0.0000 0.0000 | 10.07 | 50.138 | 15 |
| 215 | B 9 | 0.0100 −0.0173 0.0000 | 9.96 | 49.842 | 25 |
| 216 | B 9 | −0.0075 0.0043 −0.0181 | 4.84 | 23.935 | 16 |
| 217 | B 10 | −0.0200 −0.0000 0.0000 | 10.38 | 52.114 | 16 |
| 218 | B 10 | 0.0100 −0.0173 0.0000 | 9.47 | 47.175 | 18 |
| 219 | B 10 | −0.0075 0.0043 −0.0181 | 4.67 | 23.429 | 40 |
| 220 | B 11 | −0.0200 −0.0000 0.0000 | 8.87 | 44.167 | 17 |
| 221 | B 11 | 0.0100 −0.0173 0.0000 | 9.37 | 46.929 | 18 |
| 222 | B 11 | −0.0075 0.0043 −0.0181 | 4.48 | 22.229 | 40 |
| 223 | B 12 | −0.0200 −0.0000 0.0000 | 9.12 | 45.191 | 17 |
| 224 | B 12 | 0.0100 −0.0173 0.0000 | 9.98 | 49.632 | 21 |
| 225 | B 12 | −0.0075 0.0043 −0.0181 | 4.89 | 24.679 | 22 |
| 226 | O 13 | −0.0200 −0.0000 0.0000 | 7.21 | 36.703 | 16 |
| 227 | O 13 | 0.0100 −0.0173 0.0000 | 6.80 | 33.350 | 18 |
| 228 | O 13 | −0.0075 0.0043 −0.0181 | 3.27 | 16.403 | 16 |
| 229 | O 14 | −0.0200 −0.0000 0.0000 | 6.33 | 31.125 | 21 |
| 230 | O 14 | 0.0100 −0.0173 0.0000 | 3.11 | 15.418 | 17 |
| 231 | O 14 | −0.0075 0.0043 −0.0181 | 3.10 | 14.469 | 23 |
| 232 | O 15 | −0.0200 −0.0000 0.0000 | 7.39 | 36.964 | 13 |
| 233 | O 15 | 0.0100 −0.0173 0.0000 | 3.00 | 15.276 | 40 |
| 234 | O 15 | −0.0075 0.0043 −0.0181 | 2.99 | 14.620 | 16 |
| 235 | O 16 | −0.0200 −0.0000 0.0000 | 3.26 | 15.970 | 17 |
| 236 | O 16 | 0.0100 −0.0173 0.0000 | 6.10 | 30.250 | 17 |
| 237 | O 16 | −0.0075 0.0043 −0.0181 | 1.97 | 9.539 | 17 |
| 238 | O 17 | −0.0200 −0.0000 0.0000 | 3.31 | 16.457 | 25 |
| 239 | O 17 | 0.0100 −0.0173 0.0000 | 7.73 | 39.095 | 16 |
| 240 | O 17 | −0.0075 0.0043 −0.0181 | 1.85 | 9.704 | 40 |
| 241 | O 18 | −0.0200 −0.0000 0.0000 | 5.98 | 30.069 | 16 |
| 242 | O 18 | 0.0100 −0.0173 0.0000 | 6.32 | 30.797 | 17 |
| 243 | O 18 | −0.0075 0.0043 −0.0181 | 3.23 | 15.751 | 16 |
| 244 | O 19 | −0.0200 −0.0000 0.0000 | 3.10 | 15.475 | 40 |
| 245 | O 19 | 0.0100 −0.0173 0.0000 | 6.17 | 30.334 | 40 |
| 246 | O 19 | −0.0075 0.0043 −0.0181 | 1.99 | 9.835 | 27 |
| 247 | O 20 | −0.0200 −0.0000 0.0000 | 6.27 | 30.959 | 16 |
| 248 | O 20 | 0.0100 −0.0173 0.0000 | 7.54 | 37.732 | 16 |
| 249 | O 20 | −0.0075 0.0043 −0.0181 | 3.61 | 17.924 | 16 |
| 250 | O 21 | −0.0200 −0.0000 0.0000 | 6.30 | 30.815 | 20 |
| 251 | O 21 | 0.0100 −0.0173 0.0000 | 3.50 | 16.519 | 13 |
| 252 | O 21 | −0.0075 0.0043 −0.0181 | 3.24 | 16.582 | 17 |
| 253 | O 22 | −0.0200 −0.0000 0.0000 | 3.14 | 15.643 | 18 |
| 254 | O 22 | 0.0100 −0.0173 0.0000 | 6.17 | 30.621 | 17 |
| 255 | O 22 | −0.0075 0.0043 −0.0181 | 2.05 | 9.867 | 20 |
| 256 | O 23 | −0.0200 −0.0000 0.0000 | 6.58 | 32.152 | 23 |
| 257 | O 23 | 0.0100 −0.0173 0.0000 | 6.75 | 34.197 | 40 |
| 258 | O 23 | −0.0075 0.0043 −0.0181 | 2.84 | 14.456 | 25 |
| 259 | O 24 | −0.0200 −0.0000 0.0000 | 7.38 | 37.335 | 25 |
| 260 | O 24 | 0.0100 −0.0173 0.0000 | 3.20 | 16.319 | 40 |
| 261 | O 24 | −0.0075 0.0043 −0.0181 | 2.61 | 12.781 | 17 |
| 262 | O 25 | −0.0200 −0.0000 0.0000 | 6.86 | 33.903 | 13 |
| 263 | O 25 | 0.0100 −0.0173 0.0000 | 6.41 | 31.649 | 17 |
| 264 | O 25 | −0.0075 0.0043 −0.0181 | 2.88 | 13.932 | 17 |
| 265 | O 26 | −0.0200 −0.0000 0.0000 | 7.04 | 34.657 | 16 |
| 266 | O 26 | 0.0100 −0.0173 0.0000 | 3.20 | 15.819 | 24 |
| 267 | O 26 | −0.0075 0.0043 −0.0181 | 2.61 | 13.151 | 16 |
| 268 | O 27 | −0.0200 −0.0000 0.0000 | 6.89 | 34.459 | 16 |
| 269 | O 27 | 0.0100 −0.0173 0.0000 | 3.18 | 16.408 | 16 |
| 270 | O 27 | −0.0075 0.0043 −0.0181 | 3.54 | 16.216 | 19 |
| 271 | O 28 | −0.0200 −0.0000 0.0000 | 3.24 | 16.241 | 23 |
| 272 | O 28 | 0.0100 −0.0173 0.0000 | 6.45 | 31.825 | 18 |
| 273 | O 28 | −0.0075 0.0043 −0.0181 | 1.89 | 9.396 | 21 |
| 274 | O 29 | −0.0200 −0.0000 0.0000 | 3.26 | 15.838 | 21 |
| 275 | O 29 | 0.0100 −0.0173 0.0000 | 7.30 | 37.356 | 40 |
| 276 | O 29 | −0.0075 0.0043 −0.0181 | 1.91 | 9.207 | 16 |
| 277 | O 30 | −0.0200 −0.0000 0.0000 | 6.52 | 32.923 | 25 |
| 278 | O 30 | 0.0100 −0.0173 0.0000 | 7.20 | 35.191 | 16 |
| 279 | O 30 | −0.0075 0.0043 −0.0181 | 3.61 | 18.019 | 17 |
| 280 | O 31 | −0.0200 −0.0000 0.0000 | 3.33 | 15.529 | 13 |
| 281 | O 31 | 0.0100 −0.0173 0.0000 | 7.18 | 35.338 | 24 |
| 282 | O 31 | −0.0075 0.0043 −0.0181 | 1.88 | 9.455 | 16 |
| 283 | O 32 | −0.0200 −0.0000 0.0000 | 6.37 | 31.600 | 23 |
| 284 | O 32 | 0.0100 −0.0173 0.0000 | 7.46 | 37.398 | 17 |
| 285 | O 32 | −0.0075 0.0043 −0.0181 | 3.66 | 17.865 | 17 |
| 286 | O 33 | −0.0200 −0.0000 0.0000 | 7.12 | 34.129 | 14 |
| 287 | O 33 | 0.0100 −0.0173 0.0000 | 3.24 | 16.174 | 40 |
| 288 | O 33 | −0.0075 0.0043 −0.0181 | 3.05 | 15.653 | 20 |
| 289 | O 34 | −0.0200 −0.0000 0.0000 | 3.15 | 15.624 | 26 |
| 290 | O 34 | 0.0100 −0.0173 0.0000 | 6.47 | 32.429 | 17 |
| 291 | O 34 | −0.0075 0.0043 −0.0181 | 1.93 | 9.423 | 17 |
| 292 | O 35 | −0.0200 −0.0000 0.0000 | 6.15 | 30.366 | 18 |
| 293 | O 35 | 0.0100 −0.0173 0.0000 | 6.83 | 34.352 | 23 |
| 294 | O 35 | −0.0075 0.0043 −0.0181 | 2.90 | 14.629 | 20 |
| 295 | O 36 | −0.0200 −0.0000 0.0000 | 7.35 | 37.061 | 40 |
| 296 | O 36 | 0.0100 −0.0173 0.0000 | 3.25 | 16.196 | 17 |
| 297 | O 36 | −0.0075 0.0043 −0.0181 | 2.71 | 12.835 | 41 |
| 298 | O 37 | −0.0200 −0.0000 0.0000 | 7.62 | 38.968 | 16 |
| 299 | O 37 | 0.0100 −0.0173 0.0000 | 6.73 | 32.880 | 16 |
| 300 | O 37 | −0.0075 0.0043 −0.0181 | 3.22 | 16.297 | 17 |
| 301 | O 38 | −0.0200 −0.0000 0.0000 | 6.28 | 31.127 | 25 |
| 302 | O 38 | 0.0100 −0.0173 0.0000 | 3.18 | 15.542 | 16 |
| 303 | O 38 | −0.0075 0.0043 −0.0181 | 3.05 | 14.405 | 13 |
| 304 | O 39 | −0.0200 −0.0000 0.0000 | 6.58 | 33.182 | 20 |
| 305 | O 39 | 0.0100 −0.0173 0.0000 | 3.17 | 15.670 | 16 |
| 306 | O 39 | −0.0075 0.0043 −0.0181 | 3.11 | 15.546 | 17 |
| 307 | O 40 | −0.0200 −0.0000 0.0000 | 3.29 | 16.108 | 17 |
| 308 | O 40 | 0.0100 −0.0173 0.0000 | 5.83 | 28.619 | 18 |
| 309 | O 40 | −0.0075 0.0043 −0.0181 | 2.00 | 9.978 | 20 |
| 310 | O 41 | −0.0200 −0.0000 0.0000 | 3.17 | 15.938 | 41 |
| 311 | O 41 | 0.0100 −0.0173 0.0000 | 6.63 | 33.084 | 16 |
| 312 | O 41 | −0.0075 0.0043 −0.0181 | 2.09 | 10.060 | 16 |
| 313 | O 42 | −0.0200 −0.0000 0.0000 | 5.77 | 29.351 | 21 |
| 314 | O 42 | 0.0100 −0.0173 0.0000 | 6.49 | 31.068 | 18 |
| 315 | O 42 | −0.0075 0.0043 −0.0181 | 3.24 | 15.880 | 17 |
| 316 | O 43 | −0.0200 −0.0000 0.0000 | 3.29 | 16.218 | 13 |
| 317 | O 43 | 0.0100 −0.0173 0.0000 | 6.41 | 31.729 | 22 |
| 318 | O 43 | −0.0075 0.0043 −0.0181 | 2.13 | 10.269 | 17 |
| 319 | O 44 | −0.0200 −0.0000 0.0000 | 5.72 | 28.268 | 23 |
| 320 | O 44 | 0.0100 −0.0173 0.0000 | 6.55 | 32.753 | 17 |
| 321 | O 44 | −0.0075 0.0043 −0.0181 | 3.03 | 15.683 | 40 |
| 322 | O 45 | −0.0200 −0.0000 0.0000 | 6.71 | 32.834 | 16 |
| 323 | O 45 | 0.0100 −0.0173 0.0000 | 3.14 | 15.684 | 40 |
| 324 | O 45 | −0.0075 0.0043 −0.0181 | 3.04 | 14.988 | 20 |
| 325 | O 46 | −0.0200 −0.0000 0.0000 | 3.16 | 15.424 | 26 |
| 326 | O 46 | 0.0100 −0.0173 0.0000 | 5.84 | 29.114 | 17 |
| 327 | O 46 | −0.0075 0.0043 −0.0181 | 2.23 | 10.114 | 13 |
| 328 | O 47 | −0.0200 −0.0000 0.0000 | 7.19 | 34.669 | 17 |
| 329 | O 47 | 0.0100 −0.0173 0.0000 | 7.27 | 36.143 | 13 |
| 330 | O 47 | −0.0075 0.0043 −0.0181 | 3.55 | 17.268 | 22 |
| 331 | O 48 | −0.0200 −0.0000 0.0000 | 6.74 | 33.291 | 13 |
| 332 | O 48 | 0.0100 −0.0173 0.0000 | 3.17 | 15.797 | 16 |
| 333 | O 48 | −0.0075 0.0043 −0.0181 | 2.83 | 13.902 | 27 |
| 334 | Mg 49 | −0.0200 −0.0000 0.0000 | 2.77 | 14.054 | 21 |
| 335 | Mg 49 | 0.0100 −0.0173 0.0000 | 3.00 | 14.045 | 13 |
| 336 | Mg 49 | −0.0075 0.0043 −0.0181 | 2.06 | 10.209 | 18 |
| 337 | Mg 50 | −0.0200 −0.0000 0.0000 | 2.18 | 10.968 | 41 |
| 338 | Mg 50 | 0.0100 −0.0173 0.0000 | 2.18 | 10.680 | 25 |
| 339 | Mg 50 | −0.0075 0.0043 −0.0181 | 2.43 | 12.137 | 19 |
| 340 | Mg 51 | −0.0200 −0.0000 0.0000 | 2.83 | 14.126 | 16 |
| 341 | Mg 51 | 0.0100 −0.0173 0.0000 | 2.91 | 14.081 | 17 |
| 342 | Mg 51 | −0.0075 0.0043 −0.0181 | 1.99 | 9.975 | 16 |
| 343 | Mg 52 | −0.0200 −0.0000 0.0000 | 2.84 | 13.820 | 16 |
| 344 | Mg 52 | 0.0100 −0.0173 0.0000 | 2.77 | 13.109 | 18 |
| 345 | Mg 52 | −0.0075 0.0043 −0.0181 | 2.17 | 10.631 | 16 |
| 346 | Mg 53 | −0.0200 −0.0000 0.0000 | 2.14 | 10.532 | 22 |
| 347 | Mg 53 | 0.0100 −0.0173 0.0000 | 2.09 | 10.582 | 40 |
| 348 | Mg 53 | −0.0075 0.0043 −0.0181 | 2.33 | 11.694 | 40 |
| 349 | Mg 54 | −0.0200 −0.0000 0.0000 | 2.93 | 14.813 | 40 |
| 350 | Mg 54 | 0.0100 −0.0173 0.0000 | 2.80 | 13.891 | 17 |
| 351 | Mg 54 | −0.0075 0.0043 −0.0181 | 2.13 | 10.378 | 16 |
| 352 | Mg 55 | −0.0200 −0.0000 0.0000 | 2.20 | 11.128 | 40 |
| 353 | Mg 55 | 0.0100 −0.0173 0.0000 | 2.22 | 10.908 | 18 |
| 354 | Mg 55 | −0.0075 0.0043 −0.0181 | 2.44 | 11.927 | 16 |
| 355 | Mg 56 | −0.0200 −0.0000 0.0000 | 2.66 | 13.180 | 19 |
| 356 | Mg 56 | 0.0100 −0.0173 0.0000 | 2.72 | 13.805 | 40 |
| 357 | Mg 56 | −0.0075 0.0043 −0.0181 | 2.03 | 9.878 | 16 |
| 358 | Mg 57 | −0.0200 −0.0000 0.0000 | 2.89 | 14.166 | 40 |
| 359 | Mg 57 | 0.0100 −0.0173 0.0000 | 2.97 | 14.883 | 23 |
| 360 | Mg 57 | −0.0075 0.0043 −0.0181 | 1.99 | 9.563 | 17 |
| 361 | Ga 58 | −0.0200 −0.0000 0.0000 | 2.90 | 14.653 | 16 |
| 362 | Ga 58 | 0.0100 −0.0173 0.0000 | 3.73 | 16.833 | 13 |
| 363 | Ga 58 | −0.0075 0.0043 −0.0181 | 3.15 | 16.171 | 23 |
| 364 | Ga 59 | −0.0200 −0.0000 0.0000 | 3.32 | 15.539 | 13 |
| 365 | Ga 59 | 0.0100 −0.0173 0.0000 | 3.70 | 17.510 | 40 |
| 366 | Ga 59 | −0.0075 0.0043 −0.0181 | 3.15 | 15.260 | 24 |
| 367 | Ga 60 | −0.0200 −0.0000 0.0000 | 3.37 | 17.825 | 30 |
| 368 | Ga 60 | 0.0100 −0.0173 0.0000 | 3.23 | 15.343 | 40 |
| 369 | Ga 60 | −0.0075 0.0043 −0.0181 | 3.31 | 17.020 | 40 |
| 370 | Ga 61 | −0.0200 −0.0000 0.0000 | 3.15 | 15.290 | 17 |
| 371 | Ga 61 | 0.0100 −0.0173 0.0000 | 3.26 | 15.746 | 23 |
| 372 | Ga 61 | −0.0075 0.0043 −0.0181 | 3.28 | 17.065 | 21 |
| 373 | Ga 62 | −0.0200 −0.0000 0.0000 | 3.29 | 16.163 | 16 |
| 374 | Ga 62 | 0.0100 −0.0173 0.0000 | 3.28 | 16.217 | 40 |
| 375 | Ga 62 | −0.0075 0.0043 −0.0181 | 3.43 | 16.913 | 16 |
| 376 | Ga 63 | −0.0200 −0.0000 0.0000 | 3.40 | 16.801 | 40 |
| 377 | Ga 63 | 0.0100 −0.0173 0.0000 | 3.17 | 15.892 | 40 |
| 378 | Ga 63 | −0.0075 0.0043 −0.0181 | 3.29 | 16.215 | 22 |

## The run that the report quotes

```
DAV:  11    -0.564650822381E+03   -0.14113E-03   -0.84525E-05  8216   0.936E-02    0.926E-02
DAV:  12    -0.564650847488E+03   -0.25107E-04   -0.26357E-05  4936   0.186E-02    0.838E-02
DAV:  13    -0.564650840171E+03    0.73177E-05   -0.17146E-06  4472   0.999E-03    0.864E-02
DAV:  14    -0.564650957429E+03   -0.11726E-03   -0.18624E-05  6984   0.494E-02    0.491E-02
DAV:  15    -0.564651038456E+03   -0.81028E-04   -0.13480E-05  5152   0.445E-02    0.274E-02
DAV:  16    -0.564651082615E+03   -0.44158E-04   -0.15117E-05  4960   0.513E-02    0.145E-02
DAV:  17    -0.564651080972E+03    0.16426E-05   -0.91913E-06  5440   0.118E-02
   1 F= -.56465108E+03 E0= -.56465108E+03  d E =-.132481E-23
```

```
  FREE ENERGIE OF THE ION-ELECTRON SYSTEM (eV)
  ---------------------------------------------------
  free  energy   TOTEN  =      -564.65108097 eV

  energy  without entropy=     -564.65108097  energy(sigma->0) =     -564.65108097
 POSITION                                       TOTAL-FORCE (eV/Angst)
 -----------------------------------------------------------------------------------
      2.69860      4.69237      1.16262         0.002184      0.014544     -0.002391
      1.34565      2.36147      8.60937         0.022834      0.002150     -0.000157
      0.01205      4.66302      3.55253         0.000924     -0.002284     -0.000661
     -0.00849      4.66951      6.15444        -0.004580      0.009251      0.011150
      2.72966     -0.00558      1.18022        -0.014747     -0.006731      0.013442
      5.37872      4.65412      8.59626         0.024964     -0.004883      0.002129
      8.10701      0.00831      3.55262        -0.004703      0.001830     -0.004036
      8.10361      0.00973      6.15616         0.012340      0.006797     -0.012241
      6.73430      2.31668      1.15011         0.021699     -0.006612     -0.011199
      5.44031     -0.00415      8.63609        -1.055697      0.036829      0.006828
      4.04313      2.33506      3.55417         0.003085     -0.004659      0.002528
      4.05216      2.32880      6.15650         0.001542     -0.010514     -0.001210
      2.54415      1.70179      8.60978        -0.010638      0.010358      0.002181
      2.77329      1.75882      3.59831        -0.001965     -0.001232      0.000295
      3.85466      5.40413      1.13506        -0.005194     -0.007133      0.001345
      7.93782     -1.35099      6.05861        -0.006273      0.000282      0.012393
      1.28444      3.72401      8.60291         0.009779     -0.013752     -0.004893
      1.14721      3.84647      3.60661         0.002138      0.000464      0.001255
      2.72717      3.30407      1.20102         0.005859     -0.022260     -0.016912
      2.95034      3.14341      6.06612        -0.002046      0.007585      0.001944
      8.24977      1.61759      8.54490        -0.017205     -0.019762      0.001652
      8.23477      1.39917      3.60569         0.000185      0.000796      0.005420
      1.47133      5.33601      1.20305         0.004258      0.000407     -0.001864
      1.25356      5.21027      6.04675         0.013071     -0.002324     -0.005544
      6.61042      3.99966      8.53992        -0.013246     -0.005774     -0.001479
     -1.23278      4.10771      3.66724        -0.000401      0.000841     -0.002830
      3.90278      0.73221      1.22289        -0.002061      0.007941     -0.011960
      3.91997      0.96303      6.05685        -0.000571      0.007711     -0.009321
      9.39795     -0.98572      8.60541        -0.021658      0.005713      0.002493
      9.20521     -0.79643      3.65615        -0.000609      0.001313     -0.002688
     -1.28033      5.64284      1.16240         0.001979      0.004600     -0.005979
     -1.11828      5.47290      6.06918        -0.004713     -0.003421     -0.007590
      4.22963      3.92381      8.60029        -0.011299      0.003268     -0.004125
      4.19742      3.69024      3.67220        -0.000637      0.000292     -0.003205
      1.51489      0.66827      1.22092         0.021815      0.001021      0.002723
      9.34795      0.58155      6.07178        -0.007465     -0.003608      0.004348
      6.63485     -0.62823      8.63534         0.456843     -0.187680     -0.000099
      6.82126     -0.54537      3.61677         0.001162     -0.000552      0.005391
     -0.16403      3.04031      1.19671         0.001382      0.008765      0.011832
     -0.14789      3.27333      6.12638         0.001665     -0.008519      0.000139
      5.36222      1.39227      8.56972         0.121895     -0.016909     -0.014942
      5.16982      1.50700      3.61226        -0.001868      0.000452      0.000274
      6.79362      0.92982      1.20042        -0.021193     -0.008499      0.014094
      6.96268      0.83334      6.11694         0.000807     -0.006077      0.007462
      4.25259     -0.71882      8.64143         0.383245      0.149786      0.013518
      0.16974      6.05013      3.60534         0.002058      0.005229     -0.001539
      5.53580      2.96038      1.13350        -0.007337      0.001831     -0.000124
      5.33596      2.89799      6.12427         0.000755      0.000544     -0.002617
      2.71407      4.67090      4.60356        -0.004813     -0.000232     -0.003421
      2.70029      4.67787      7.51966        -0.007749     -0.037215     -0.022045
      1.36353      2.34288      5.18335        -0.000895      0.003285     -0.001538
      2.70027     -0.00673      4.60576         0.004975     -0.001325      0.003640
      2.70732     -0.00094      7.52474         0.049302     -0.009047      0.022996
      5.39128      4.67784      5.15118         0.005017     -0.003869      0.001344
      5.39745      4.66775      2.22237         0.001554     -0.001594     -0.000216
      6.74035      2.34146      4.57847        -0.001404      0.001618     -0.001090
      5.39944     -0.01140      5.18004        -0.006357     -0.000657      0.000732
      1.36184      2.33880      2.21168        -0.018219     -0.000391     -0.002786
      0.02072      4.66068      9.73155        -0.000175      0.072555     -0.039521
      8.12185     -0.01024      9.72614         0.081086      0.020188      0.044686
      6.73884      2.33510      7.53281        -0.012584      0.034052     -0.001718
      5.40373     -0.00342      2.21756         0.012330      0.002067     -0.000897
      3.99738      2.36440      9.73051        -0.004431     -0.026849      0.004600
 -----------------------------------------------------------------------------------
    total drift:                               -0.002902      0.003406     -0.006957
```

## Frequencies at the wave vectors that the supercell holds, in THz

Further known sources of error: the phonons' missing dipole–dipole term.
